# Carrier masses: KEr3Te3Br18Cl4, polymorph S620

The nominal charges in KEr3Te3Br18Cl4 are K +1, Er +3, Te +4, Br -1 and Cl -1.

Band edges (VASP, r²SCAN without spin–orbit coupling; interpolated by BoltzTraP2)
| State | Share that it stands for at 300 K | k-points | Valence top (eV) | Conduction bottom (eV) | Gap (eV) | Fit's miss at held-out points (meV) |
| --- | --- | --- | --- | --- | --- | --- |
| S620 | 1.00 | 28 | −0.260 | 1.998 | 2.257 | 8.1 |

Effective masses at 300 K and a net doping of 10¹⁷ per cm³, in mₑ (BoltzTraP2; the conductivity mass is the harmonic mean of three perpendicular axes; k and [u v w], a lattice direction within 8°, refer to the cell that was run, which may be oblique and unlike the conventional one, and directions in round brackets are Cartesian in its frame; ± is the largest change with a tenth of the k-points left out)
| State | Carriers | Edge's character in the run that relaxed the cell | Edge at k | Valleys there, with spin | Band's width (eV) | Conductivity mass | Lightest | Heaviest | Density-of-states mass |
| --- | --- | --- | --- | --- | --- | --- | --- | --- | --- |
| S620 | holes | Br p 92% | (−0.2, −0.042, 0) | 4 | 0.17 | 3.13 ± 0.07 | 1.0 along [1 0 0] | over 30 along [−1 0 2] | 5.0 |
| S620 | electrons | Te p 48%, Br p 43% | (0, 0, 0.5) | 2 | 0.04 | 26.8 ± 0.8 | 9.6 along [1 0 0] | over 30 along [−1 0 2] | 9.6 |

The undoped crystal, with the gap for atoms at rest as these bands have it
| State | T (K) | Gap (eV) | N_c (per cm³) | N_v (per cm³) | Carriers of each kind (per cm³) |
| --- | --- | --- | --- | --- | --- |
| S620 | 300 | 2.26 | 7.4×10²⁰ | 2.8×10²⁰ | 50 |
| S620 | 600 | 2.26 | 1.4×10²¹ | 5.0×10²⁰ | 2.8×10¹¹ |
| S620 | 900 | 2.26 | 1.9×10²¹ | 7.6×10²⁰ | 5.7×10¹⁴ |

No mobility from the Boltzmann equation
For holes: The holes' conductivity mass is over 3 electron masses, so they would go only about an atomic spacing between collisions, and band transport doesn't describe them.
For electrons: The electrons' conductivity mass is over 3 electron masses, so they would go only about an atomic spacing between collisions, and band transport doesn't describe them.

Wall time and hardware
VASP, r²SCAN, the density and the bands at 28 k-points, with their fit; 58 atoms; 5344 s on 60 CPUs (Intel Xeon)
BoltzTraP2, four fits of the bands with their transport sums; 58 atoms; 13 s on 4 CPUs (AMD EPYC)
BoltzTraP2, one fit with the sums for the Hall factor; 58 atoms; 18 s on 16 CPUs (AMD EPYC)
